# Thermal expansion and heat capacity: RbCu2BO3, polymorph S6

The nominal charges in RbCu2BO3 are Rb +1, Cu +1, B +3 and O -2.

Thermal expansion and heat capacity of polymorph S6, from harmonic phonons in the learned potential
| At 300 K | Value | Error bar | The bar covers |
| --- | --- | --- | --- |
| Volume expansion, first order (10⁻⁶/K) | 27.3 | ±9.1 | supercell, mesh and strain; the two theories |
| Volume expansion, quasi-harmonic over volume (10⁻⁶/K) | 36.2 | ±8.9 | the two theories; the fit's range |
| Grüneisen parameter, αBV/Cv | 0.33 | ±0.11 | supercell, mesh and strain; the two theories |
| Cp (J/(K mol of atoms)) | 18.10 | ±0.03 | supercell, mesh and strain; the expansion's bar |
| Vibrational entropy (J/(K mol of atoms)) | 26.35 | ±0.01 | supercell, mesh and strain |
| Static bulk modulus (GPa) | 20.8 | ±0.1 | supercell, mesh and strain |
| Bulk modulus, quasi-harmonic over volume (GPa) | 19.3 | ±0.2 | the fit's range |
| Cp (J/(g K)) | 0.467 | ±0.001 | supercell, mesh and strain; the expansion's bar |
| Debye temperature of the hot limit, from the mean square frequency (K) | 1056 | not calculated | nothing |

Linear expansion of S6 at 300 K, to first order (10⁻⁶/K)
| Run | Along a | Along b | Along c | Least principal value | Middle | Greatest |
| --- | --- | --- | --- | --- | --- | --- |
| Main | −1.3 | −1.3 | 29.8 | −1.3 | −1.3 | 29.8 |
| Repeated with other settings | −2.0 | −2.0 | 33.6 | −2.0 | −2.0 | 33.6 |

Against temperature
| T (K) | Volume expansion, first order (10⁻⁶/K) | Volume expansion, quasi-harmonic over volume (10⁻⁶/K) | Cp, first order (J/(g K)) | Bulk modulus, quasi-harmonic over volume (GPa) |
| --- | --- | --- | --- | --- |
| 100 | 17.0 | 22.6 | 0.287 | 20.1 |
| 200 | 24.6 | 31.9 | 0.398 | 19.7 |
| 300 | 27.3 | 36.2 | 0.467 | 19.3 |
| 400 | 28.8 | 39.4 | 0.514 | 18.8 |
| 600 | 30.4 | 45.0 | 0.571 | 17.8 |
| 900 | 31.4 | 53.6 | 0.610 | 16.2 |

Sources of the error bar on the first-order volume expansion of S6, added in quadrature
| Source | Arithmetic | Change (10⁻⁶/K) |
| --- | --- | --- |
| supercell, mesh and strain | 29.57 − 27.31 | 2.26 |
| the two theories | 36.16 − 27.31 | 8.85 |

Limits and warnings
No bar covers anharmonicity beyond the quasi-harmonic level or the functional's error.
With the force constants interpolated between the supercell's own wave vectors, S6 has imaginary modes down to 0.22i THz, which are left out of any sum that meets them. At q = (0, 0, 1/8) in the conventional cell's reciprocal axes, interpolation gives 0.13i THz, and a supercell that holds that wave vector gives 0.35 THz. So that mode is an artefact of the interpolation.
In S6 42% of the rms force at 600 K isn't harmonic, so its values at that temperature and above are rough.
No separate long-range electric term is added to the phonons, so the splitting of longitudinal from transverse optical modes is missing at Γ and rough near it.
Values above room temperature assume that the phase survives.

Wall time and hardware
The relaxation and the phonons at rest, under strain and at each volume, with their tests, in the learned potential, for S6 (21 atoms in the cell): 69 s on one H100 and 20 CPU cores, both shared with up to five other calculations.
